# Phonons of F1-1 in DFT: LiCrGaCuCl6

Calculated with VASP (r²SCAN+rVV10) and phonopy.

## The displacements

| Run | Atom | Displacement (Å) | Energy above the undisplaced cell (meV) | Restoring force over displacement (eV/Å²) | Electronic steps |
| --- | --- | --- | --- | --- | --- |
| 1 | Li 1 | 0.0172 −0.0102 −0.0000 | 0.52 | 2.587 | 40 |
| 2 | Li 1 | 0.0173 0.0100 0.0000 | 0.34 | 2.160 | 41 |
| 3 | Li 1 | −0.0038 −0.0022 0.0195 | 0.42 | 0.984 | 37 |
| 4 | Li 4 | 0.0172 −0.0102 −0.0000 | 0.30 | 1.663 | 35 |
| 5 | Li 4 | 0.0173 0.0100 0.0000 | 0.48 | 1.535 | 40 |
| 6 | Li 4 | −0.0038 −0.0022 0.0195 | 0.35 | 1.254 | 38 |
| 7 | Cl 7 | 0.0172 −0.0102 −0.0000 | 1.34 | 6.450 | 40 |
| 8 | Cl 7 | 0.0173 0.0100 0.0000 | 0.79 | 3.921 | 40 |
| 9 | Cl 7 | −0.0038 −0.0022 0.0195 | 0.88 | 4.892 | 42 |
| 10 | Cl 10 | 0.0172 −0.0102 −0.0000 | 1.36 | 6.505 | 40 |
| 11 | Cl 10 | 0.0173 0.0100 0.0000 | 0.51 | 2.488 | 40 |
| 12 | Cl 10 | −0.0038 −0.0022 0.0195 | 0.55 | 2.765 | 40 |
| 13 | Cl 13 | 0.0172 −0.0102 −0.0000 | 1.19 | 6.013 | 40 |
| 14 | Cl 13 | 0.0173 0.0100 0.0000 | 0.65 | 3.108 | 40 |
| 15 | Cl 13 | −0.0038 −0.0022 0.0195 | 0.98 | 5.375 | 38 |
| 16 | Cl 16 | 0.0172 −0.0102 −0.0000 | 1.28 | 6.648 | 39 |
| 17 | Cl 16 | 0.0173 0.0100 0.0000 | 1.43 | 6.911 | 41 |
| 18 | Cl 16 | −0.0038 −0.0022 0.0195 | 1.25 | 6.922 | 44 |
| 19 | Cl 19 | 0.0172 −0.0102 −0.0000 | 1.50 | 7.580 | 41 |
| 20 | Cl 19 | 0.0173 0.0100 0.0000 | 1.36 | 6.382 | 35 |
| 21 | Cl 19 | −0.0038 −0.0022 0.0195 | 0.72 | 4.097 | 38 |
| 22 | Cl 22 | 0.0172 −0.0102 −0.0000 | 0.88 | 4.946 | 40 |
| 23 | Cl 22 | 0.0173 0.0100 0.0000 | 0.55 | 3.335 | 32 |
| 24 | Cl 22 | −0.0038 −0.0022 0.0195 | 0.85 | 4.395 | 38 |
| 25 | Cl 25 | 0.0172 −0.0102 −0.0000 | 1.34 | 7.102 | 40 |
| 26 | Cl 25 | 0.0173 0.0100 0.0000 | 1.23 | 7.011 | 31 |
| 27 | Cl 25 | −0.0038 −0.0022 0.0195 | 0.33 | 1.665 | 38 |
| 28 | Cl 28 | 0.0172 −0.0102 −0.0000 | 1.44 | 7.310 | 40 |
| 29 | Cl 28 | 0.0173 0.0100 0.0000 | 1.13 | 6.197 | 39 |
| 30 | Cl 28 | −0.0038 −0.0022 0.0195 | 1.31 | 4.783 | 44 |
| 31 | Cl 31 | 0.0172 −0.0102 −0.0000 | 0.87 | 5.210 | 38 |
| 32 | Cl 31 | 0.0173 0.0100 0.0000 | 1.85 | 9.298 | 37 |
| 33 | Cl 31 | −0.0038 −0.0022 0.0195 | 0.36 | 1.251 | 40 |
| 34 | Cl 34 | 0.0172 −0.0102 −0.0000 | 1.06 | 5.167 | 41 |
| 35 | Cl 34 | 0.0173 0.0100 0.0000 | 0.90 | 4.777 | 39 |
| 36 | Cl 34 | −0.0038 −0.0022 0.0195 | 0.98 | 5.276 | 38 |
| 37 | Cl 37 | 0.0172 −0.0102 −0.0000 | 0.58 | 2.935 | 40 |
| 38 | Cl 37 | 0.0173 0.0100 0.0000 | 1.25 | 6.029 | 39 |
| 39 | Cl 37 | −0.0038 −0.0022 0.0195 | 0.85 | 4.309 | 39 |
| 40 | Cl 40 | 0.0172 −0.0102 −0.0000 | 1.70 | 7.657 | 40 |
| 41 | Cl 40 | 0.0173 0.0100 0.0000 | 1.05 | 5.191 | 39 |
| 42 | Cl 40 | −0.0038 −0.0022 0.0195 | 0.80 | 3.053 | 39 |
| 43 | Cr 43 | 0.0172 −0.0102 −0.0000 | 2.26 | 11.362 | 35 |
| 44 | Cr 43 | 0.0173 0.0100 0.0000 | 1.24 | 6.406 | 42 |
| 45 | Cr 43 | −0.0038 −0.0022 0.0195 | 2.09 | 9.980 | 39 |
| 46 | Cr 46 | 0.0172 −0.0102 −0.0000 | 2.14 | 10.720 | 42 |
| 47 | Cr 46 | 0.0173 0.0100 0.0000 | 1.12 | 5.922 | 33 |
| 48 | Cr 46 | −0.0038 −0.0022 0.0195 | 1.85 | 9.152 | 36 |
| 49 | Cu 49 | 0.0172 −0.0102 −0.0000 | 0.92 | 5.215 | 40 |
| 50 | Cu 49 | 0.0173 0.0100 0.0000 | 1.01 | 5.444 | 39 |
| 51 | Cu 49 | −0.0038 −0.0022 0.0195 | 0.23 | 0.741 | 41 |
| 52 | Cu 52 | 0.0172 −0.0102 −0.0000 | 0.87 | 3.839 | 40 |
| 53 | Cu 52 | 0.0173 0.0100 0.0000 | 1.00 | 5.472 | 35 |
| 54 | Cu 52 | −0.0038 −0.0022 0.0195 | −0.17 | 0.829 | 38 |
| 55 | Ga 55 | 0.0172 −0.0102 −0.0000 | 1.97 | 10.002 | 39 |
| 56 | Ga 55 | 0.0173 0.0100 0.0000 | 1.85 | 9.613 | 39 |
| 57 | Ga 55 | −0.0038 −0.0022 0.0195 | 2.56 | 13.734 | 46 |
| 58 | Ga 58 | 0.0172 −0.0102 −0.0000 | 2.07 | 10.290 | 42 |
| 59 | Ga 58 | 0.0173 0.0100 0.0000 | 2.13 | 10.429 | 39 |
| 60 | Ga 58 | −0.0038 −0.0022 0.0195 | 2.87 | 13.724 | 36 |
| 61 | Li 1 | −0.0172 0.0102 0.0000 | 0.31 | 0.970 | 41 |
| 62 | Li 1 | −0.0173 −0.0100 −0.0000 | 0.32 | 0.746 | 38 |
| 63 | Li 1 | 0.0038 0.0022 −0.0195 | 0.30 | 2.356 | 39 |
| 64 | Li 4 | −0.0172 0.0102 0.0000 | 0.13 | 1.511 | 38 |
| 65 | Li 4 | −0.0173 −0.0100 −0.0000 | 0.10 | 1.967 | 40 |
| 66 | Li 4 | 0.0038 0.0022 −0.0195 | 0.43 | 2.101 | 39 |
| 67 | Cl 7 | −0.0172 0.0102 0.0000 | 1.19 | 6.238 | 38 |
| 68 | Cl 7 | −0.0173 −0.0100 −0.0000 | 0.82 | 3.962 | 48 |
| 69 | Cl 7 | 0.0038 0.0022 −0.0195 | 1.07 | 4.860 | 38 |
| 70 | Cl 10 | −0.0172 0.0102 0.0000 | 1.29 | 6.805 | 38 |
| 71 | Cl 10 | −0.0173 −0.0100 −0.0000 | 0.49 | 2.484 | 39 |
| 72 | Cl 10 | 0.0038 0.0022 −0.0195 | 0.59 | 2.918 | 41 |
| 73 | Cl 13 | −0.0172 0.0102 0.0000 | 1.22 | 6.021 | 39 |
| 74 | Cl 13 | −0.0173 −0.0100 −0.0000 | 0.58 | 3.037 | 44 |
| 76 | Cl 16 | −0.0172 0.0102 0.0000 | 1.41 | 6.646 | 35 |
| 77 | Cl 16 | −0.0173 −0.0100 −0.0000 | 1.27 | 6.645 | 38 |
| 78 | Cl 16 | 0.0038 0.0022 −0.0195 | 1.46 | 6.638 | 39 |
| 79 | Cl 19 | −0.0172 0.0102 0.0000 | 1.58 | 7.809 | 42 |
| 80 | Cl 19 | −0.0173 −0.0100 −0.0000 | 1.24 | 6.725 | 41 |
| 81 | Cl 19 | 0.0038 0.0022 −0.0195 | 0.89 | 4.003 | 38 |
| 82 | Cl 22 | −0.0172 0.0102 0.0000 | 1.11 | 5.108 | 41 |
| 83 | Cl 22 | −0.0173 −0.0100 −0.0000 | 0.76 | 3.356 | 40 |
| 84 | Cl 22 | 0.0038 0.0022 −0.0195 | 0.90 | 4.485 | 38 |
| 85 | Cl 25 | −0.0172 0.0102 0.0000 | 1.43 | 6.747 | 38 |
| 86 | Cl 25 | −0.0173 −0.0100 −0.0000 | 1.41 | 6.678 | 42 |
| 87 | Cl 25 | 0.0038 0.0022 −0.0195 | 0.36 | 1.781 | 45 |
| 88 | Cl 28 | −0.0172 0.0102 0.0000 | 1.47 | 7.272 | 41 |
| 89 | Cl 28 | −0.0173 −0.0100 −0.0000 | 1.27 | 5.914 | 41 |
| 90 | Cl 28 | 0.0038 0.0022 −0.0195 | 0.64 | 4.731 | 40 |
| 91 | Cl 31 | −0.0172 0.0102 0.0000 | 1.21 | 4.963 | 35 |
| 92 | Cl 31 | −0.0173 −0.0100 −0.0000 | 1.86 | 9.320 | 39 |
| 93 | Cl 31 | 0.0038 0.0022 −0.0195 | 0.11 | 1.126 | 40 |
| 94 | Cl 34 | −0.0172 0.0102 0.0000 | 0.96 | 5.002 | 38 |
| 95 | Cl 34 | −0.0173 −0.0100 −0.0000 | 0.94 | 4.679 | 32 |
| 96 | Cl 34 | 0.0038 0.0022 −0.0195 | 1.15 | 5.508 | 40 |
| 97 | Cl 37 | −0.0172 0.0102 0.0000 | 0.59 | 2.944 | 37 |
| 98 | Cl 37 | −0.0173 −0.0100 −0.0000 | 1.22 | 6.355 | 38 |
| 99 | Cl 37 | 0.0038 0.0022 −0.0195 | 0.89 | 4.354 | 40 |
| 100 | Cl 40 | −0.0172 0.0102 0.0000 | 1.43 | 8.046 | 40 |
| 101 | Cl 40 | −0.0173 −0.0100 −0.0000 | 1.09 | 5.539 | 38 |
| 102 | Cl 40 | 0.0038 0.0022 −0.0195 | 0.41 | 2.911 | 40 |
| 103 | Cr 43 | −0.0172 0.0102 0.0000 | 2.23 | 11.237 | 39 |
| 104 | Cr 43 | −0.0173 −0.0100 −0.0000 | 1.32 | 6.413 | 41 |
| 105 | Cr 43 | 0.0038 0.0022 −0.0195 | 1.90 | 9.971 | 40 |
| 106 | Cr 46 | −0.0172 0.0102 0.0000 | 2.16 | 10.764 | 40 |
| 107 | Cr 46 | −0.0173 −0.0100 −0.0000 | 1.23 | 5.914 | 39 |
| 108 | Cr 46 | 0.0038 0.0022 −0.0195 | 1.71 | 9.093 | 38 |
| 109 | Cu 49 | −0.0172 0.0102 0.0000 | 1.16 | 5.153 | 39 |
| 110 | Cu 49 | −0.0173 −0.0100 −0.0000 | 1.13 | 5.423 | 39 |
| 111 | Cu 49 | 0.0038 0.0022 −0.0195 | 0.07 | 0.767 | 39 |
| 112 | Cu 52 | −0.0172 0.0102 0.0000 | 0.68 | 3.900 | 40 |
| 113 | Cu 52 | −0.0173 −0.0100 −0.0000 | 0.97 | 5.444 | 39 |
| 115 | Ga 55 | −0.0172 0.0102 0.0000 | 2.08 | 10.161 | 38 |
| 116 | Ga 55 | −0.0173 −0.0100 −0.0000 | 2.09 | 9.948 | 41 |
| 117 | Ga 55 | 0.0038 0.0022 −0.0195 | 2.93 | 13.912 | 40 |
| 118 | Ga 58 | −0.0172 0.0102 0.0000 | 2.08 | 10.291 | 41 |
| 119 | Ga 58 | −0.0173 −0.0100 −0.0000 | 2.06 | 10.379 | 44 |
| 120 | Ga 58 | 0.0038 0.0022 −0.0195 | 2.63 | 13.639 | 39 |

## The run that the report quotes

```
DAV:  34    -0.538953623563E+03    0.58856E-05   -0.13950E-06  8640   0.104E-02    0.272E-02
DAV:  35    -0.538953613349E+03    0.10214E-04   -0.12090E-06  8640   0.108E-02    0.190E-02
DAV:  36    -0.538953607972E+03    0.53775E-05   -0.11461E-06  8640   0.908E-03    0.149E-02
DAV:  37    -0.538953601620E+03    0.63515E-05   -0.97000E-07  8640   0.988E-03    0.101E-02
DAV:  38    -0.538953595294E+03    0.63258E-05   -0.87465E-07  8640   0.809E-03    0.528E-03
DAV:  39    -0.538953591160E+03    0.41342E-05   -0.74730E-07  8640   0.857E-03    0.218E-03
DAV:  40    -0.538953590747E+03    0.41282E-06   -0.63392E-07  8640   0.705E-03
   1 F= -.53895359E+03 E0= -.53895359E+03  d E =-.524369E-12  mag=    24.0000
```

```
  FREE ENERGIE OF THE ION-ELECTRON SYSTEM (eV)
  ---------------------------------------------------
  free  energy   TOTEN  =      -538.95359075 eV

  energy  without entropy=     -538.95359075  energy(sigma->0) =     -538.95359075
 POSITION                                       TOTAL-FORCE (eV/Angst)
 -----------------------------------------------------------------------------------
      4.12836     -1.46159     12.79252         0.004818      0.004861     -0.010645
     10.38287     -1.44948     12.78888         0.001524      0.006765     -0.010100
     -2.12615     -1.47370     12.79616         0.001337      0.002594     -0.010568
      7.33035     -3.36248     12.77855        -0.012542     -0.007263     -0.005351
      4.34101      2.13528     12.80090        -0.008449     -0.010047     -0.005169
      1.07584     -3.37459     12.78219        -0.012912     -0.011542     -0.005021
     10.17118     -1.63568      8.26894        -0.003048      0.004858      0.008123
      7.18183      3.86208      8.29129        -0.001906      0.004360      0.005270
      3.91667     -1.64779      8.27258        -0.002035      0.003864      0.005888
      4.66046      0.00834      1.20918        -0.006660      0.013003      0.009971
     10.91497      0.02045      1.20554        -0.000483      0.001944      0.001250
     17.16948      0.03256      1.20190        -0.000644      0.002505      0.001291
      6.30365     -1.40667     11.19617        -0.000690     -0.002498      0.004744
     12.55816     -1.39456     11.19254        -0.001154     -0.002419      0.005613
      0.04914     -1.41878     11.19981        -0.000963     -0.002453      0.005616
      0.89005     -0.00025      8.36648        -0.000924     -0.004754      0.005833
      7.14456      0.01186      8.36285        -0.000431     -0.004557      0.004813
     13.39907      0.02397      8.35921        -0.000351     -0.004480      0.004807
      7.27851     -3.60654      8.33465        -0.001755     -0.004289      0.003482
      4.28917      1.89123      8.35699         0.000437     -0.004647      0.006149
     10.54368      1.90334      8.35336        -0.001669     -0.003830      0.003412
      9.27647     -3.13053     11.24789         0.006050     -0.001779      0.005362
      6.28713      2.36723     11.27024         0.005863     -0.000682      0.004512
      3.02196     -3.14264     11.25153         0.005537     -0.000618      0.005356
     10.85233     -3.65157      1.25394         0.019199      0.000443      0.013204
      7.86299      1.84619      1.27629         0.002655      0.000159      0.001769
     14.11750      1.85830      1.27265         0.003681      0.000289      0.001772
     11.18037     -3.60622      5.49987         0.073229      0.012643     -0.065613
      8.19103      1.89154      5.52222         0.004138      0.003144     -0.016626
      4.92586     -3.61833      5.50351         0.004159      0.002733     -0.016035
      7.90821     -1.68928      5.22098         0.001698     -0.009586     -0.007277
     14.16272     -1.67717      5.21734        -0.010204     -0.038781     -0.030999
      1.65370     -1.70139      5.22462         0.002347     -0.009931     -0.007383
      6.36614     -5.14861     11.25439         0.000290      0.004205      0.007386
      3.37679      0.34915     11.27674        -0.001176      0.003910      0.007616
      9.63130      0.36126     11.27310        -0.000071      0.004214      0.006302
      7.74567     -1.85077      1.07756        -0.001478     -0.001815      0.002467
     14.00018     -1.83866      1.07393        -0.006805     -0.010039      0.009436
     11.01084      3.65911      1.09627        -0.001371     -0.001496      0.002419
      8.05975     -5.29418      5.27430        -0.006238      0.009560     -0.010652
      5.07040      0.20358      5.29665        -0.037515      0.057783     -0.047511
     11.32491      0.21569      5.29301        -0.006700      0.011298     -0.011295
      8.21661     -5.25556      9.77447         0.001618      0.003662     -0.007370
      5.22726      0.24221      9.79682         0.000457      0.005487     -0.007922
     11.48178      0.25432      9.79318         0.000174      0.002719     -0.006622
      8.25773     -1.58242      9.76354         0.002451      0.002585     -0.007963
     14.51224     -1.57031      9.75990         0.001089     -0.000075     -0.007702
      2.00322     -1.59453      9.76718         0.001832      0.002649     -0.008075
     11.32304     -3.58759      8.05159         0.006783     -0.002115     -0.009520
      8.33370      1.91018      8.07394         0.005411     -0.002388     -0.002577
      5.06853     -3.59970      8.05523         0.005352     -0.001683     -0.002777
     10.08088     -1.59002      5.77278        -0.002222     -0.007634      0.013978
      7.09154      3.90775      5.79513        -0.006681     -0.000140      0.014769
      3.82637     -1.60213      5.77642        -0.004478      0.004052      0.014211
      3.95101      1.94829      4.43012        -0.012185     -0.018845      0.292265
     10.20168      1.95819      4.44598         0.005035      0.002636      0.015086
      6.93651     -3.55169      4.42727         0.004991      0.004164      0.015280
      3.71977      1.87525      2.06185        -0.017590     -0.008562     -0.184533
      9.97428      1.88736      2.05821        -0.000081     -0.001838     -0.002006
      6.70912     -3.62252      2.03950        -0.000744     -0.002304     -0.002139
 -----------------------------------------------------------------------------------
    total drift:                                0.006946     -0.020768     -0.037312
```

## Frequencies at the wave vectors that the supercell holds, in THz

(−0.333, −0.333, 0.000): 0.85 1.11 1.40 1.46 1.60 1.70 1.84 1.90 1.96 2.07 2.17 2.26 2.38 2.41 2.57 2.67 2.82 2.96 3.21 3.31 3.41 3.52 3.59 3.69 3.92 4.14 4.24 4.32 4.49 4.75 4.95 5.02 5.10 5.68 5.85 5.93 6.13 6.39 6.44 6.53 6.83 6.99 7.04 7.35 7.41 7.85 8.04 8.14 8.37 8.51 8.72 9.02 9.30 9.40 9.58 9.88 9.97 10.21 10.32 10.96

Further known sources of error: the phonons' missing dipole–dipole term; the electrons' incomplete convergence.
